# A search under pressure: Ba2Ge3Br16

DFT here is VASP in r²SCAN+rVV10.

P1 at 15 GPa, as DFT relaxed it:
P1; a 6.603, b 8.369, c 8.878, α 95.4, β 100.6, γ 101.2
Ba 0.588 0.693 0.752
Ba 0.228 0.020 0.003
Ge 0.731 0.211 0.779
Ge 0.749 0.841 0.242
Ge 0.173 0.440 0.383
Br 0.726 0.020 0.998
Br 0.420 0.693 0.075
Br 0.398 0.021 0.677
Br 0.563 0.028 0.337
Br 0.713 0.372 0.583
Br 0.399 0.354 0.249
Br 0.097 0.702 0.764
Br 0.059 0.357 0.933
Br 0.925 0.698 0.077
Br 0.077 0.032 0.337
Br 0.902 0.017 0.672
Br 0.854 0.352 0.240
Br 0.277 0.714 0.421
Br 0.218 0.357 0.617
Br 0.775 0.680 0.437
Br 0.543 0.362 0.929
Ba has 12 Br at 3.12–3.39 Å; Ge has 4 or 6 Br at 2.20–2.75 Å.

VASP's OSZICAR for P1 at 15 GPa, and the stress from its OUTCAR, to which the script adds a correction for the finite basis (the Pulay stress):
       N       E                     dE             d eps       ncg     rms          rms(c)
DAV:   1    -0.321488408571E+03   -0.32149E+03   -0.49283E+00  5640   0.121E+01    0.133E+00
DAV:   2    -0.321483028618E+03    0.53800E-02   -0.41627E-01  7808   0.523E+00    0.114E+00
DAV:   3    -0.321471627640E+03    0.11401E-01   -0.49830E-02  7080   0.117E+00    0.623E-01
DAV:   4    -0.321471626464E+03    0.11757E-05   -0.12710E-02  6928   0.527E-01    0.253E-01
DAV:   5    -0.321471915266E+03   -0.28880E-03   -0.15273E-03  7424   0.240E-01    0.830E-02
DAV:   6    -0.321471919399E+03   -0.41331E-05   -0.20685E-04  7080   0.669E-02    0.443E-02
DAV:   7    -0.321471906758E+03    0.12641E-04   -0.27823E-05  4720   0.318E-02    0.160E-02
DAV:   8    -0.321471903594E+03    0.31644E-05   -0.79157E-06  3264   0.267E-02
   1 F= -.32147190E+03 E0= -.32147190E+03  d E =-.694362E-19
  in kB     149.24788   149.47631   149.71854    -0.02058    -0.11516    -0.07523
  external pressure =      149.48 kB  Pullay stress =        0.00 kB

P2 at 15 GPa, as DFT relaxed it:
P1; a 6.669, b 8.787, c 8.928, α 66.3, β 89.7, γ 79.2
Ba 0.598 0.721 0.416
Ba 0.015 0.077 0.093
Ge 0.460 0.243 0.258
Ge 0.586 0.752 0.892
Ge 0.970 0.265 0.649
Br 0.260 0.043 0.415
Br 0.861 0.679 0.747
Br 0.511 0.079 0.084
Br 0.767 0.046 0.411
Br 0.424 0.387 0.431
Br 0.687 0.413 0.079
Br 0.094 0.726 0.409
Br 0.197 0.351 0.764
Br 0.358 0.678 0.740
Br 0.032 0.984 0.765
Br 0.517 0.036 0.737
Br 0.923 0.401 0.381
Br 0.683 0.351 0.754
Br 0.840 0.751 0.090
Br 0.342 0.741 0.096
Br 0.174 0.420 0.077
Ba has 12 Br at 3.19–3.48 Å; Ge has 4 or 6 Br at 2.20–2.71 Å.

VASP's OSZICAR for P2 at 15 GPa, and the stress from its OUTCAR, to which the script adds a correction for the finite basis (the Pulay stress):
       N       E                     dE             d eps       ncg     rms          rms(c)
DAV:   1    -0.321412616433E+03   -0.32141E+03   -0.49427E+00  5632   0.123E+01    0.133E+00
DAV:   2    -0.321405933200E+03    0.66832E-02   -0.42032E-01  7792   0.523E+00    0.111E+00
DAV:   3    -0.321393137907E+03    0.12795E-01   -0.54031E-02  7072   0.126E+00    0.578E-01
DAV:   4    -0.321393668477E+03   -0.53057E-03   -0.14074E-02  6992   0.495E-01    0.241E-01
DAV:   5    -0.321393917397E+03   -0.24892E-03   -0.12510E-03  7384   0.198E-01    0.707E-02
DAV:   6    -0.321393919753E+03   -0.23557E-05   -0.15134E-04  7088   0.607E-02    0.321E-02
DAV:   7    -0.321393907341E+03    0.12412E-04   -0.21049E-05  4304   0.268E-02    0.971E-03
DAV:   8    -0.321393904935E+03    0.24061E-05   -0.67756E-06  3192   0.257E-02
   1 F= -.32139390E+03 E0= -.32139390E+03  d E =-.794099E-23
  in kB     140.90043   149.23356   148.99614     0.52388    -0.42316    -0.01768
  external pressure =      146.38 kB  Pullay stress =        0.00 kB

P3 at 15 GPa, as DFT relaxed it:
P1; a 6.618, b 8.817, c 9.072, α 63.5, β 89.5, γ 79.5
Ba 0.466 0.898 0.442
Ba 0.991 0.835 0.101
Ge 0.576 0.541 0.271
Ge 0.365 0.331 0.914
Ge 0.954 0.058 0.623
Br 0.815 0.576 0.444
Br 0.063 0.530 0.779
Br 0.737 0.859 0.768
Br 0.302 0.580 0.438
Br 0.626 0.227 0.447
Br 0.309 0.498 0.118
Br 0.968 0.902 0.434
Br 0.493 0.846 0.099
Br 0.577 0.534 0.776
Br 0.897 0.197 0.789
Br 0.401 0.184 0.764
Br 0.141 0.241 0.434
Br 0.246 0.852 0.779
Br 0.156 0.155 0.120
Br 0.658 0.164 0.118
Br 0.829 0.506 0.101
Ba has 12 Br at 3.14–3.38 Å; Ge has 5 or 6 Br at 2.25–2.63 Å.

VASP's OSZICAR for P3 at 15 GPa, and the stress from its OUTCAR, to which the script adds a correction for the finite basis (the Pulay stress):
       N       E                     dE             d eps       ncg     rms          rms(c)
DAV:   1    -0.320970855914E+03   -0.32097E+03   -0.49444E+00  5608   0.121E+01    0.134E+00
DAV:   2    -0.320964570335E+03    0.62856E-02   -0.41247E-01  7768   0.511E+00    0.112E+00
DAV:   3    -0.320951508099E+03    0.13062E-01   -0.53032E-02  6808   0.127E+00    0.572E-01
DAV:   4    -0.320952337197E+03   -0.82910E-03   -0.14169E-02  7184   0.486E-01    0.249E-01
DAV:   5    -0.320952565875E+03   -0.22868E-03   -0.12023E-03  7160   0.184E-01    0.783E-02
DAV:   6    -0.320952566786E+03   -0.91088E-06   -0.14681E-04  7264   0.675E-02    0.337E-02
DAV:   7    -0.320952554573E+03    0.12213E-04   -0.16294E-05  4008   0.217E-02    0.883E-03
DAV:   8    -0.320952552634E+03    0.19387E-05   -0.49197E-06  3192   0.240E-02
   1 F= -.32095255E+03 E0= -.32095255E+03  d E =-.431607E-24
  in kB     149.14302   149.76196   149.34594     0.13324     0.16049     0.02858
  external pressure =      149.42 kB  Pullay stress =        0.00 kB

S1 at 15 GPa, as DFT relaxed it:
P1; a 4.753, b 4.755, c 21.369, α 83.7, β 89.9, γ 89.9
Ba 0.228 0.735 0.413
Ba 0.734 0.136 0.598
Ge 0.493 0.560 0.235
Ge 0.470 0.311 0.777
Ge 0.982 0.187 0.005
Br 0.732 0.240 0.396
Br 0.728 0.683 0.506
Br 0.234 0.189 0.506
Br 0.174 0.315 0.299
Br 0.706 0.847 0.299
Br 0.753 0.332 0.170
Br 0.215 0.867 0.176
Br 0.788 0.555 0.713
Br 0.257 0.025 0.713
Br 0.205 0.537 0.841
Br 0.751 0.002 0.835
Br 0.715 0.887 0.067
Br 0.250 0.422 0.067
Br 0.254 0.949 0.944
Br 0.710 0.484 0.944
Br 0.230 0.632 0.615
Ba has 12 Br at 3.08–3.49 Å; Ge has 4 Br at 2.23–2.27 Å.

VASP's OSZICAR for S1 at 15 GPa, and the stress from its OUTCAR, to which the script adds a correction for the finite basis (the Pulay stress):
       N       E                     dE             d eps       ncg     rms          rms(c)
DAV:   1    -0.321648335256E+03   -0.32165E+03   -0.45758E+00  3904   0.130E+01    0.136E+00
DAV:   2    -0.321642395702E+03    0.59396E-02   -0.66972E-01  4880   0.639E+00    0.117E+00
DAV:   3    -0.321637974066E+03    0.44216E-02   -0.84366E-02  4992   0.146E+00    0.853E-01
DAV:   4    -0.321632257783E+03    0.57163E-02   -0.16653E-02  4696   0.799E-01    0.518E-01
DAV:   5    -0.321631626482E+03    0.63130E-03   -0.10397E-02  4920   0.498E-01    0.125E-01
DAV:   6    -0.321631803097E+03   -0.17662E-03   -0.29951E-03  4528   0.228E-01    0.722E-02
DAV:   7    -0.321631750994E+03    0.52104E-04   -0.37936E-04  4920   0.943E-02    0.473E-02
DAV:   8    -0.321631728778E+03    0.22215E-04   -0.55665E-05  3784   0.368E-02    0.201E-02
DAV:   9    -0.321631726694E+03    0.20841E-05   -0.80538E-06  2344   0.202E-02
   1 F= -.32163173E+03 E0= -.32163173E+03  d E =-.315872E-12
  in kB     149.18058   149.25648   148.92984     0.21778    -0.02439     0.00614
  external pressure =      149.12 kB  Pullay stress =        0.00 kB

GeBr4 at 15 GPa, as DFT relaxed it:
C2/c; a 10.799, b 4.777, c 9.549, α 90.0, β 116.4, γ 90.0
Ge 4e 0.000 0.250 0.250
Br 8f 0.134 0.478 0.683
Br 8f 0.866 0.982 0.047
Ge has 4 Br at 2.24 Å.

VASP's OSZICAR for GeBr4 at 15 GPa, and the stress from its OUTCAR, to which the script adds a correction for the finite basis (the Pulay stress):
       N       E                     dE             d eps       ncg     rms          rms(c)
DAV:   1    -0.134991143091E+03   -0.13499E+03   -0.20067E+00  6707   0.108E+01    0.902E-01
DAV:   2    -0.134987186832E+03    0.39563E-02   -0.11597E-01  7672   0.311E+00    0.724E-01
DAV:   3    -0.134987004309E+03    0.18252E-03   -0.16655E-02  7660   0.926E-01    0.511E-01
DAV:   4    -0.134987737389E+03   -0.73308E-03   -0.21164E-03  7408   0.449E-01    0.159E-01
DAV:   5    -0.134987755127E+03   -0.17738E-04   -0.50940E-04  9236   0.178E-01    0.433E-02
DAV:   6    -0.134987755537E+03   -0.41035E-06   -0.65740E-05  8104   0.430E-02    0.123E-02
DAV:   7    -0.134987748434E+03    0.71032E-05   -0.16064E-05  6024   0.274E-02    0.410E-03
DAV:   8    -0.134987748371E+03    0.63201E-07   -0.12528E-06  3840   0.135E-02
   1 F= -.13498775E+03 E0= -.13498775E+03  d E =-.203216E-13
  in kB     149.37077   149.11212   149.05220    -0.00000     0.00000     0.01635
  external pressure =      149.18 kB  Pullay stress =        0.00 kB

BaBr2 at 15 GPa, as DFT relaxed it:
Pnma; a 6.540, b 4.905, c 9.387, α 90.0, β 90.0, γ 90.0
Ba 4c 0.213 0.750 0.388
Br 4c 0.048 0.750 0.712
Br 4c 0.321 0.250 0.564
Ba has 10 Br at 3.04–3.52 Å.

VASP's OSZICAR for BaBr2 at 15 GPa, and the stress from its OUTCAR, to which the script adds a correction for the finite basis (the Pulay stress):
       N       E                     dE             d eps       ncg     rms          rms(c)
DAV:   1    -0.240768764274E+03   -0.24077E+03   -0.36080E+00  3000   0.922E+00    0.136E+00
DAV:   2    -0.240758372737E+03    0.10392E-01   -0.26306E-01  3952   0.297E+00    0.951E-01
DAV:   3    -0.240737569159E+03    0.20804E-01   -0.15648E-01  3512   0.143E+00    0.274E-01
DAV:   4    -0.240737115414E+03    0.45375E-03   -0.28887E-02  3600   0.728E-01    0.195E-01
DAV:   5    -0.240737650229E+03   -0.53481E-03   -0.10116E-03  3952   0.166E-01    0.113E-01
DAV:   6    -0.240737220758E+03    0.42947E-03   -0.14676E-03  3448   0.141E-01    0.181E-02
DAV:   7    -0.240737257323E+03   -0.36565E-04   -0.24101E-04  3472   0.629E-02    0.213E-02
DAV:   8    -0.240737254008E+03    0.33154E-05   -0.14364E-05  2728   0.161E-02
   1 F= -.24073725E+03 E0= -.24073725E+03  d E =-.274907E-15
  in kB     149.45704   149.63324   149.34866     0.00000     0.00000     0.00000
  external pressure =      149.48 kB  Pullay stress =        0.00 kB
